# Powder patterns and thermal motion: V2Fe5Te2S8, polymorph S364

DFT here is VASP in r²SCAN+rVV10.

The nominal charges in V2Fe5Te2S8 are V +5, Fe +2, Te -2 and S -2.

Conventional cell of polymorph S364 at 300 K, from DFT's static cell and the learned potential's expansion by zero-point and thermal motion together
| Space group | a (Å) | b | c | α (°) | β | γ |
| --- | --- | --- | --- | --- | --- | --- |
| Cm | 29.001 | 3.437 | 6.218 | 90.0 | 94.5 | 90.0 |

Its highest X-ray peaks from 2θ = 3.1° to 70°, simulated for a wavelength of 1.5406 Å and lines 0.12° wide, each given by the reflection that adds the most at its top, and how far the learned potential's own cell would shift that
| h k l | d (Å) | 2θ (°) | Peak's height (highest = 100) | Shift in 2θ (°) |
| --- | --- | --- | --- | --- |
| 2 0 0 | 14.456 | 6.11 | 100 | 0.08 |
| 2 0 1 | 5.543 | 15.98 | 82 | 0.30 |
| 6 0 −2 | 2.705 | 33.10 | 44 | 0.39 |
| 5 1 1 | 2.627 | 34.10 | 51 | 0.61 |
| 9 1 1 | 2.155 | 41.89 | 40 | 0.75 |
| 1 1 −3 | 1.775 | 51.44 | 44 | 0.88 |

Mean square displacements in S364 at 300 K, in the learned potential (Å²)
| S | V | Fe | Te |
| --- | --- | --- | --- |
| 0.0077 | 0.0079 | 0.0079 | 0.0082 |

Limits and warnings
Texture, absorption, anomalous scattering and diffuse scattering are left out.
The neutron pattern is the nuclei's alone, with no magnetic lines.
For V in S364 40% of the rms force isn't harmonic at 600 K, so that element's motion is rough from there.
No separate long-range electric term is added to the phonons, so the splitting of longitudinal from transverse optical modes is missing at Γ and rough near it.
Fluorescence from Fe would raise the background at this wavelength (copper Kα₁).
